# Phonons of S1 in DFT: CuBPbBr7

Calculated with VASP (r²SCAN+rVV10) and phonopy.

## The displacements

| Run | Atom | Displacement (Å) | Energy above the undisplaced cell (meV) | Restoring force over displacement (eV/Å²) | Electronic steps |
| --- | --- | --- | --- | --- | --- |
| 1 | B 1 | 0.0078 0.0184 0.0000 | 2.44 | 12.461 | 21 |
| 2 | B 1 | −0.0015 −0.0029 0.0197 | 2.36 | 11.742 | 21 |
| 3 | B 1 | 0.0155 −0.0127 0.0000 | 2.63 | 13.218 | 21 |
| 4 | Cu 5 | 0.0078 0.0184 0.0000 | 1.68 | 8.564 | 21 |
| 5 | Cu 5 | −0.0015 −0.0029 0.0197 | 0.36 | 1.934 | 21 |
| 6 | Cu 5 | 0.0155 −0.0127 0.0000 | 2.22 | 9.714 | 21 |
| 7 | Br 9 | 0.0078 0.0184 0.0000 | 1.09 | 5.350 | 21 |
| 8 | Br 9 | −0.0015 −0.0029 0.0197 | 0.35 | 1.588 | 21 |
| 9 | Br 9 | 0.0155 −0.0127 0.0000 | 1.24 | 6.318 | 21 |
| 10 | Br 13 | 0.0078 0.0184 0.0000 | 2.14 | 11.439 | 20 |
| 11 | Br 13 | −0.0015 −0.0029 0.0197 | 0.56 | 3.038 | 21 |
| 12 | Br 13 | 0.0155 −0.0127 0.0000 | 0.63 | 3.104 | 21 |
| 13 | Br 17 | 0.0078 0.0184 0.0000 | 0.64 | 3.217 | 21 |
| 14 | Br 17 | −0.0015 −0.0029 0.0197 | 0.63 | 3.725 | 21 |
| 15 | Br 17 | 0.0155 −0.0127 0.0000 | 0.59 | 3.356 | 21 |
| 16 | Br 21 | 0.0078 0.0184 0.0000 | 1.52 | 6.860 | 21 |
| 17 | Br 21 | −0.0015 −0.0029 0.0197 | 0.78 | 4.422 | 21 |
| 18 | Br 21 | 0.0155 −0.0127 0.0000 | 1.87 | 10.199 | 21 |
| 19 | Br 23 | 0.0078 0.0184 0.0000 | 0.66 | 3.166 | 21 |
| 20 | Br 23 | −0.0015 −0.0029 0.0197 | 1.61 | 7.354 | 21 |
| 21 | Br 23 | 0.0155 −0.0127 0.0000 | 1.30 | 7.190 | 21 |
| 22 | Br 29 | 0.0078 0.0184 0.0000 | 1.32 | 6.925 | 21 |
| 23 | Br 29 | −0.0015 −0.0029 0.0197 | 0.26 | 1.202 | 21 |
| 24 | Br 29 | 0.0155 −0.0127 0.0000 | 1.30 | 6.308 | 21 |
| 25 | Br 33 | 0.0078 0.0184 0.0000 | 0.60 | 2.887 | 21 |
| 26 | Br 33 | −0.0015 −0.0029 0.0197 | 2.07 | 9.351 | 21 |
| 27 | Br 33 | 0.0155 −0.0127 0.0000 | 0.70 | 3.425 | 21 |
| 28 | Pb 37 | 0.0078 0.0184 0.0000 | 0.66 | 4.026 | 21 |
| 29 | Pb 37 | −0.0015 −0.0029 0.0197 | 0.74 | 3.594 | 21 |
| 30 | Pb 37 | 0.0155 −0.0127 0.0000 | 0.97 | 4.133 | 21 |
| 31 | B 1 | −0.0078 −0.0184 −0.0000 | 2.40 | 11.749 | 21 |
| 32 | B 1 | 0.0015 0.0029 −0.0197 | 2.43 | 12.210 | 21 |
| 33 | B 1 | −0.0155 0.0127 −0.0000 | 2.56 | 12.765 | 21 |
| 34 | Cu 5 | −0.0078 −0.0184 −0.0000 | 1.61 | 8.091 | 21 |
| 35 | Cu 5 | 0.0015 0.0029 −0.0197 | 0.37 | 1.654 | 21 |
| 36 | Cu 5 | −0.0155 0.0127 −0.0000 | 1.83 | 10.309 | 21 |
| 37 | Br 9 | −0.0078 −0.0184 −0.0000 | 1.11 | 5.641 | 21 |
| 38 | Br 9 | 0.0015 0.0029 −0.0197 | 0.28 | 1.573 | 21 |
| 39 | Br 9 | −0.0155 0.0127 −0.0000 | 1.21 | 5.912 | 21 |
| 40 | Br 13 | −0.0078 −0.0184 −0.0000 | 2.26 | 10.578 | 21 |
| 41 | Br 13 | 0.0015 0.0029 −0.0197 | 0.66 | 3.067 | 21 |
| 42 | Br 13 | −0.0155 0.0127 −0.0000 | 0.61 | 3.123 | 21 |
| 43 | Br 17 | −0.0078 −0.0184 −0.0000 | 0.65 | 3.253 | 21 |
| 44 | Br 17 | 0.0015 0.0029 −0.0197 | 0.86 | 3.679 | 21 |
| 45 | Br 17 | −0.0155 0.0127 −0.0000 | 0.73 | 3.243 | 21 |
| 46 | Br 21 | −0.0078 −0.0184 −0.0000 | 1.28 | 7.114 | 21 |
| 47 | Br 21 | 0.0015 0.0029 −0.0197 | 0.99 | 4.438 | 21 |
| 48 | Br 21 | −0.0155 0.0127 −0.0000 | 2.05 | 9.431 | 21 |
| 49 | Br 23 | −0.0078 −0.0184 −0.0000 | 0.60 | 3.149 | 21 |
| 50 | Br 23 | 0.0015 0.0029 −0.0197 | 1.37 | 7.553 | 21 |
| 51 | Br 23 | −0.0155 0.0127 −0.0000 | 1.50 | 6.803 | 21 |
| 52 | Br 29 | −0.0078 −0.0184 −0.0000 | 1.36 | 6.473 | 21 |
| 53 | Br 29 | 0.0015 0.0029 −0.0197 | 0.23 | 1.214 | 21 |
| 54 | Br 29 | −0.0155 0.0127 −0.0000 | 1.32 | 6.791 | 21 |
| 55 | Br 33 | −0.0078 −0.0184 −0.0000 | 0.56 | 2.895 | 21 |
| 56 | Br 33 | 0.0015 0.0029 −0.0197 | 1.82 | 10.127 | 21 |
| 57 | Br 33 | −0.0155 0.0127 −0.0000 | 0.67 | 3.446 | 21 |
| 58 | Pb 37 | −0.0078 −0.0184 −0.0000 | 0.91 | 3.856 | 21 |
| 59 | Pb 37 | 0.0015 0.0029 −0.0197 | 0.68 | 3.507 | 21 |
| 60 | Pb 37 | −0.0155 0.0127 −0.0000 | 0.73 | 4.335 | 21 |

## The run that the report quotes

```
DAV:  15    -0.684984956757E+03   -0.72805E-03   -0.35504E-03 10096   0.212E-01    0.696E-02
DAV:  16    -0.684985111749E+03   -0.15499E-03   -0.50743E-04 10520   0.910E-02    0.624E-02
DAV:  17    -0.684985098740E+03    0.13009E-04   -0.10964E-04 10712   0.484E-02    0.350E-02
DAV:  18    -0.684985135832E+03   -0.37093E-04   -0.12905E-04 10328   0.687E-02    0.110E-02
DAV:  19    -0.684985143501E+03   -0.76682E-05   -0.40006E-05  8648   0.191E-02    0.106E-02
DAV:  20    -0.684985141920E+03    0.15802E-05   -0.48305E-06  6464   0.112E-02    0.554E-03
DAV:  21    -0.684985141206E+03    0.71416E-06   -0.71358E-06  7504   0.893E-03
   1 F= -.68498514E+03 E0= -.68498514E+03  d E =-.481554E-42  mag=     4.0000
```

```
  FREE ENERGIE OF THE ION-ELECTRON SYSTEM (eV)
  ---------------------------------------------------
  free  energy   TOTEN  =      -684.98514121 eV

  energy  without entropy=     -684.98514121  energy(sigma->0) =     -684.98514121
 POSITION                                       TOTAL-FORCE (eV/Angst)
 -----------------------------------------------------------------------------------
     11.62178     -2.23180      6.64666        -0.031834     -0.029058      0.240852
      4.65522     -2.23695      6.65580        -0.000447      0.003034     -0.000547
      1.55189      0.75472      3.36936         0.002589     -0.001477      0.003278
      8.51696      0.75694      3.37995        -0.001928      0.000756     -0.000472
      3.53427      4.24459      0.09123        -0.010580      0.005231      0.001261
      6.91789     -4.26109      0.10152        -0.011111      0.004584      0.001299
      9.63792     -5.72460      9.94452         0.010355     -0.004247     -0.001623
      6.25429      2.78107      9.93422         0.011834     -0.004935     -0.001732
     12.10724     -2.77803      0.79332         0.000075      0.000159     -0.000758
      5.14217     -2.78026      0.78273        -0.000049      0.000481     -0.001490
      1.06494      1.29802      9.24243        -0.000436     -0.000944      0.001120
      8.03001      1.30024      9.25302        -0.000274      0.000134      0.002005
      7.20812     -0.77926      3.15600         0.003508      0.004985      0.002467
      0.24305     -0.78148      3.14540         0.002332      0.004127      0.000870
      5.96407     -0.70075      6.87975        -0.002376     -0.006411     -0.003676
     12.92914     -0.69853      6.89034        -0.001865      0.002426     -0.029314
      4.06883      3.92923      3.32818         0.003048     -0.000948      0.004362
      7.45245     -4.57644      3.33847         0.004094     -0.003919      0.003111
      9.10336     -5.40924      6.70757        -0.004166      0.001279     -0.008871
      5.71973      3.09643      6.69727        -0.001733      0.000787     -0.006607
     10.93784     -6.01722      2.94977         0.000567     -0.007249      0.003021
      7.55422      2.48846      2.93948         0.002490     -0.008022      0.003745
     10.06495     -1.93560      7.90097         0.058086     -0.014733     -0.089837
      3.09988     -1.93783      7.89037         0.004606     -0.004050     -0.006151
      3.10723      0.45559      2.13478        -0.005996      0.003559      0.006036
     10.07230      0.45781      2.14537        -0.004263      0.002449      0.005567
      2.23434      4.53720      7.08597        -0.008944      0.043220     -0.039915
      5.61797     -3.96847      7.09627         0.001939      0.008730     -0.005482
      4.50916      1.12391      9.81494         0.000018      0.001671     -0.000526
      7.89279     -7.38177      9.82524         0.000969      0.002030     -0.000903
      8.66302     -2.60392      0.22081        -0.000257     -0.002136      0.000425
      5.27940      5.90176      0.21051        -0.000783     -0.002134      0.000356
      2.13472      0.86374      5.33103        -0.000814     -0.000183     -0.010929
      9.09979      0.86596      5.34162        -0.000192     -0.002357     -0.009036
     11.03747     -2.34375      4.70472        -0.008300      0.001108     -0.103808
      4.07240     -2.34597      4.69413         0.002607      0.000373      0.008816
      5.06442      1.45794      4.40609        -0.002544      0.007948      0.002053
      8.44805     -7.04774      4.41639         0.000107      0.012829      0.001921
      8.10777     -2.93795      5.62966        -0.011347     -0.005737      0.022792
      4.72414      5.56772      5.61936         0.001013     -0.013359      0.006321
 -----------------------------------------------------------------------------------
    total drift:                                0.000126     -0.000061      0.000049
```

## Frequencies at the wave vectors that the supercell holds, in THz

(0.500, 0.500, 0.000): 0.59 0.75 0.79 0.93 1.01 1.06 1.17 1.31 1.31 1.41 1.41 1.46 1.48 1.53 1.65 1.74 1.79 1.81 1.93 1.94 2.05 2.18 2.32 2.39 2.48 2.56 2.73 2.76 3.02 3.05 3.49 3.64 3.66 3.76 3.94 3.97 4.04 4.06 4.29 4.29 4.81 4.81 4.96 4.98 5.17 5.20 5.24 5.30 6.86 6.86 7.11 7.12 7.38 7.39 16.28 16.80 17.01 17.04 18.22 18.29

Further known sources of error: the phonons' missing dipole–dipole term.
